# Excerpts of the magnetic runs: MnVFeCl8 (part 1 of 4)

The nominal charges in MnVFeCl8 are Mn +2, V +4, Fe +2 and Cl -1.

Starting structure, polymorph F2 (state F2-1), as r²SCAN+rVV10 relaxed it
atoms  volume (Å³ an atom)
22     22.945

Our DFT code, linear response in r²SCAN+U, polymorph F2, in a first state, with U in = Fe 4.0 eV, Mn 4.0 eV, V 4.0 eV, cell repeated 2×1×1
Crystal: 44 atoms, lattice volume = 1009.593 Å³
V (atom 16 and its equivalents): n₀ = 3.2773, χ₀ = -0.2868 eV⁻¹, χ = -0.1310 eV⁻¹, U = 4.147 eV
Mn (atom 18 and its equivalents): n₀ = 5.2149, χ₀ = -0.0493 eV⁻¹, χ = -0.0433 eV⁻¹, U = 2.818 eV
Fe (atom 20 and its equivalents): n₀ = 5.8388, χ₀ = -0.2498 eV⁻¹, χ = -0.1253 eV⁻¹, U = 3.977 eV

Our DFT code, linear response in r²SCAN+U, polymorph F2, in the lowest state of the search below, with U in = Fe 3.98 eV, Mn 2.82 eV, V 4.15 eV, cell repeated 2×1×1
Crystal: 44 atoms, lattice volume = 1009.593 Å³
V (atom 16 and its equivalents): n₀ = 3.2714, χ₀ = -0.2853 eV⁻¹, χ = -0.1307 eV⁻¹, U = 4.146 eV
Mn (atom 18 and its equivalents): n₀ = 5.2377, χ₀ = -0.0572 eV⁻¹, χ = -0.0489 eV⁻¹, U = 2.977 eV
Fe (atom 20 and its equivalents): n₀ = 5.8394, χ₀ = -0.2501 eV⁻¹, χ = -0.1254 eV⁻¹, U = 3.978 eV

U by element, polymorph F2. The U used comes from the state before the last search, as the mean over that element's sites, and the last column is how far it moves when recalculated in that search's lowest state
element  U used (eV)  from             change (eV)
Fe       3.98         linear response  0.0
Mn       2.82         linear response  0.16
V        4.15         linear response  0.0

Occupation-matrix control in r²SCAN+U, polymorph F2, V with 2 electrons: 12 of 12 starts converged (the shell has 10 high-spin fillings), and the lowest 10 are listed
start               above lowest (eV an ion)  gap (eV)  moments (μB)
↑ x2-y2 xy, ↓ none  0.0000                    1.90      Cl |m| 0.00 to 0.20 V +1.80,+1.80 Mn +4.44,+4.44 Fe +4.09,+4.09
↑ xz yz, ↓ none     0.0004                    1.89      Cl |m| 0.00 to 0.20 V +1.80,+1.80 Mn +4.44,+4.44 Fe +4.09,+4.09
↑ xz xy, ↓ none     0.0673                    1.90      Cl |m| 0.00 to 0.20 V +1.79,+1.79 Mn +4.44,+4.44 Fe +4.09,+4.09
↑ z2 yz, ↓ none     0.2366                    1.61      Cl |m| 0.02 to 0.20 V +1.78,+1.78 Mn +4.44,+4.44 Fe +4.08,+4.08
↑ yz xy, ↓ none     0.2367                    1.61      Cl |m| 0.02 to 0.20 V +1.78,+1.78 Mn +4.44,+4.44 Fe +4.08,+4.08
↑ yz, ↓ yz          0.6366                    1.88      Cl |m| 0.03 to 0.20 V +0.01,+0.01 Mn +4.44,+4.44 Fe +4.08,+4.08
↑ z2 xy, ↓ none     1.4029                    1.25      Cl |m| 0.02 to 0.20 V +1.71,+1.71 Mn +4.44,+4.44 Fe +4.08,+4.08
↑ yz x2-y2, ↓ none  1.4475                    1.20      Cl |m| 0.01 to 0.20 V +1.71,+1.71 Mn +4.44,+4.44 Fe +4.08,+4.08
↑ z2 xz, ↓ none     1.4906                    0.85      Cl |m| 0.04 to 0.20 V +1.70,+1.70 Mn +4.44,+4.44 Fe +4.09,+4.09
↑ xz x2-y2, ↓ none  1.4906                    0.85      Cl |m| 0.04 to 0.20 V +1.70,+1.70 Mn +4.44,+4.44 Fe +4.09,+4.09

Occupation-matrix control in r²SCAN+U, polymorph F2, Mn with 5 electrons: 5 of 5 starts converged (the shell has 1 high-spin filling), and the lowest 5 are listed
start                        above lowest (eV an ion)  gap (eV)  moments (μB)
↑ z2 xz yz x2-y2 xy, ↓ none  0.0000                    1.90      Cl |m| 0.00 to 0.20 V +1.80,+1.80 Mn +4.44,+4.44 Fe +4.09,+4.09
↑ z2 xz yz xy, ↓ yz          2.3636                    0.94      Cl |m| 0.00 to 0.20 V +1.80,+1.80 Mn +2.77,+2.77 Fe +4.09,+4.09
↑ z2 xz yz xy, ↓ xz          2.3767                    1.02      Cl |m| 0.01 to 0.20 V +1.80,+1.80 Mn +2.77,+2.77 Fe +4.09,+4.09
↑ xz yz xy, ↓ xz yz          3.4102                    1.41      Cl |m| 0.01 to 0.20 V +1.79,+1.79 Mn +0.93,+0.93 Fe +4.09,+4.09
↑ xz yz xy, ↓ xz xy          3.4793                    1.38      Cl |m| 0.00 to 0.20 V +1.79,+1.79 Mn +0.94,+0.94 Fe +4.09,+4.09

Occupation-matrix control in r²SCAN+U, polymorph F2, Fe with 6 electrons: 9 of 9 starts converged (the shell has 5 high-spin fillings), and the lowest 9 are listed
start                         above lowest (eV an ion)  gap (eV)  moments (μB)
↑ z2 xz yz x2-y2 xy, ↓ x2-y2  0.0000                    1.90      Cl |m| 0.00 to 0.20 V +1.80,+1.80 Mn +4.44,+4.44 Fe +4.09,+4.09
↑ z2 xz yz x2-y2 xy, ↓ z2     0.0000                    1.90      Cl |m| 0.00 to 0.20 V +1.80,+1.80 Mn +4.44,+4.44 Fe +4.09,+4.09
↑ z2 xz yz x2-y2 xy, ↓ xz     0.8349                    0.04      Cl |m| 0.00 to 0.19 V +1.79,+1.79 Mn +4.43,+4.43 Fe +3.30,+3.30
↑ z2 xz yz x2-y2 xy, ↓ xy     0.8484                    0.00      Cl |m| 0.01 to 0.16 V +1.79,+1.79 Mn +4.42,+4.42 Fe +3.32,+3.32
↑ z2 xz yz x2-y2 xy, ↓ yz     0.8931                    0.00      Cl |m| 0.01 to 0.10 V +1.80,+1.80 Mn +4.43,+4.43 Fe +3.31,+3.31
↑ xz x2-y2 xy, ↓ xz x2-y2 xy  1.5638                    1.20      V +1.79,+1.80 Mn +4.44,+4.44 Fe +1.31,-1.26
↑ xz yz xy, ↓ xz yz xy        1.5658                    1.15      Cl |m| 0.00 to 0.13 V +1.79,+1.79 Mn +4.44,+4.44 Fe -1.29,-1.29
↑ xz yz x2-y2 xy, ↓ yz xy     1.8649                    0.71      Cl |m| 0.00 to 0.14 V +1.80,+1.80 Mn +4.44,+4.44 Fe +1.43,+1.43
↑ xz yz x2-y2 xy, ↓ xz xy     1.8723                    0.87      Cl |m| 0.00 to 0.13 V +1.80,+1.80 Mn +4.44,+4.44 Fe +1.40,+1.40

U-ramping in r²SCAN+U, polymorph F2
share of U  E (eV)        gap (eV)
0           -39981.3216   0.246
0.1         -39980.4585   0.495
0.2         -39979.61035  0.717
0.4         -39977.95556  1.083
0.6         -39976.35303  1.417
0.8         -39974.80014  1.712
1           -39973.29474  1.896

The routes to the ground state at that U, polymorph F2. Each is named for its start, which the run is free to leave. The fillings tried have the nominal charge's count of electrons, or one within an electron of it. Where none of them beat the state that the search began with, an element's lowest filling is that state's
route                          E (eV)        gap (eV)  moments (μB)
lowest of all                  -39973.32704  1.911     Cl |m| 0.00 to 0.20 V +1.80,+1.80 Mn +4.44,+4.44 Fe -4.08,-4.08
each element's lowest filling  -39973.29482  1.897     Cl |m| 0.00 to 0.20 V +1.80,+1.80 Mn +4.44,+4.44 Fe +4.09,+4.09
Our code's search              -39973.32704  1.911     Cl |m| 0.00 to 0.20 V +1.80,+1.80 Mn +4.44,+4.44 Fe -4.08,-4.08
U-ramping                      -39973.29474  1.896     Cl |m| 0.00 to 0.20 V +1.80,+1.80 Mn +4.44,+4.44 Fe +4.09,+4.09

Unlike fillings after relaxation of the cell and atoms in r²SCAN+U+D4, polymorph F2. The spin orders are calculated on filling 1
state                      atoms  volume (Å³ an atom)  space group  E (eV)        gap (eV)  moments (μB)
filling 1                  22     23.936               P-1          -39975.39223  1.974     Cl |m| 0.00 to 0.20 V +1.82,+1.82 Mn +4.48,+4.48 Fe +4.10,+4.10
filling 2 (stopped short)  22     22.945               P1           -39975.11323  1.939     Cl |m| 0.00 to 0.20 V +1.78,+1.80 Mn +4.44,+4.43 Fe +4.08,+4.08
filling 3                  22     23.876               P-1          -39974.10032  1.991     Cl |m| 0.02 to 0.20 V +0.00,+0.00 Mn +4.47,+4.47 Fe +4.10,+4.10

The same in HSE06+D4, polymorph F2
state      E (eV)        gap (eV)  moments (μB)
filling 1  -39893.10124  2.216     Cl |m| 0.02 to 0.21 V +1.76,+1.76 Mn +4.46,+4.46 Fe +4.11,+4.11
filling 3  -39892.08812  2.09      Cl |m| 0.03 to 0.21 V +0.01,+0.01 Mn +4.46,+4.46 Fe +4.11,+4.11

The primitive cell to which the supercells and wavevectors below refer, and its spins, polymorph F2
a =   6.2568  -0.0148  -0.0098  (Å; length 6.257)
b =  -2.0341   6.9499   0.0039  (Å; length 7.241)
c =  -2.1375  -0.6771  12.1217  (Å; length 12.327)
element  fractional position   moment (μB)
V        0.2473 0.6945 0.8061  +1.82
V        0.7532 0.3061 0.1934  +1.82
Mn       0.2461 0.4275 0.0693  +4.48
Mn       0.7544 0.5731 0.9302  +4.48
Fe       0.7456 0.0552 0.4382  +4.10
Fe       0.2547 0.9451 0.5613  +4.10

Collinear spin orders in r²SCAN+U, polymorph F2: the lowest 14 of 47, each against parallel spins in its own supercell (rows of the matrix on the primitive cell)
supercell    spins         above parallel (meV a primitive cell)  gap (eV)
100/010/001  uuuudd        -28.449                                2.04
100/011/002  udduudduuddu  -27.368                                2.10
101/010/002  uuuddduududd  -17.892                                2.07
100/011/002  udududdududu  -13.643                                2.12
101/010/002  udduudduuddu  -13.358                                2.18
110/020/001  uuuudddddduu  -12.827                                2.16
110/020/001  udududdududu  -11.346                                2.14
100/011/002  uudduddduudu  -8.636                                 2.14
100/010/001  uudddd        -8.393                                 2.04
100/011/002  uuuuuddddddu  -8.371                                 2.12
101/010/002  ududuuudduuu  -7.568                                 2.08
100/010/001  ududuu        -6.553                                 2.08
110/020/001  uudddddduuuu  -6.247                                 2.13
100/010/001  udduuu        -6.114                                 2.05

The order that is called the lowest from here on, polymorph F2
uuuudd in 100/010/001

Heisenberg fit, E = −Σ J s·s′ over pairs of unit spins within 7.0 Å, polymorph F2: 47 orders, rms energy 12.169 meV, rms miss of an order that is left out 3.162 meV
pair   distance (Å)  pairs a cell  J (meV)         error (meV)
Fe–Fe  3.55–3.55     1             5.222           0.493
Fe–Fe  3.58–3.58     1             5.279           0.495
Fe–Fe  6.26–6.26     2             -0.286          0.200
Fe–Fe  6.37–6.37     1             not determined
Fe–Mn  6.13–6.13     2             -0.190          0.213
Fe–Mn  6.16–6.17     4             -0.124          0.153
Fe–V   3.53–3.53     2             -4.951          0.270
Fe–V   6.08–6.08     2             -0.194          0.217
Fe–V   6.13–6.13     2             -0.166          0.214
Fe–V   6.20–6.22     4             -0.100          0.153
Mn–Mn  3.68–3.68     1             0.088           0.479
Mn–Mn  3.77–3.77     1             0.583           0.503
Mn–Mn  6.16–6.16     1             not determined
Mn–Mn  6.26–6.26     2             -0.067          0.201
Mn–V   3.57–3.57     2             0.454           0.252
Mn–V   3.62–3.62     2             0.645           0.250
Mn–V   3.78–3.78     2             1.112           0.243
Mn–V   6.21–6.21     2             -0.112          0.191
Mn–V   6.30–6.30     2             -0.015          0.186
V–V    6.25–6.26     3             -0.099          0.184
V–V    6.37–6.37     2             not determined




Classical Monte Carlo on the fitted couplings, without anisotropy, polymorph F2. Those that aren't determined keep the damped fit's own values. The order parameter m is the root of the spins' share in their strongest wavevector, and the other columns are the largest cell's. χ is from the net moment's mean square with nothing subtracted, so in a cell with a net moment it grows with the cell
T (K)  m, 288 spins  m, 1152 spins  m, 4320 spins  C (k_B a spin)  χ (μB/T a spin)  net moment / saturation  wavevector
3.56   0.876         0.870          0.865          1.05            71.7             0.148                    0 0 0
4.73   0.849         0.826          0.815          0.99            40.1             0.128                    0 0 0
5.85   0.815         0.787          0.773          1.19            23.5             0.109                    0 0 0
7.76   0.745         0.698          0.677          1.13            8.43             0.075                    0 0 0
10     0.641         0.581          0.576          1.10            1.97             0.041                    0 0 0
12.7   0.508         0.376          0.308          1.15            0.15             0.012                    0 0 0
16.9   0.350         0.222          0.127          0.84            0.133            0.013                    0 0.1 0
20.9   0.306         0.181          0.103          0.79            0.131            0.014                    0 0 0.167
27.7   0.277         0.159          0.089          0.60            0.107            0.015                    0 0 0.167

Peaks in that Monte Carlo, polymorph F2
spins  peak of m's variance (K)  maximum of smoothed C (K)  its height (k_B a spin)
288    13.34                     11.9                       1.21
1152   13.27                     8.94                       1.24
4320   11.54                     11.1                       1.21
peak of m's variance for 8 sets of couplings drawn from the fit's errors, each cooled through half as many temperatures, 288 spins (K): 13.96, 16.2, 17.98, 19.8, 11.48, 17.19, 16.89, 11.71
their standard deviation (K): 2.99
m at the lowest temperature (1.32 K), from the smallest cell to the largest: 0.956, 0.949, 0.947
the largest cell's strongest wavevector at the 34 temperatures below the peak: 0 0 0 at 34
its highest m there: 0.947

The lowest order after its own relaxation in r²SCAN+U+D4, polymorph F2
state         atoms  volume (Å³ an atom)  space group  E (eV)        gap (eV)  moments (μB)
lowest order  22     23.924               P-1          -39975.42126  1.997     Cl |m| 0.00 to 0.20 V +1.83,+1.83 Mn +4.47,+4.47 Fe -4.09,-4.09


Our DFT code, the lowest of the runs with spin–orbit coupling, polymorph F2. Fully relativistic potentials give this energy a zero of its own.
  R²SCAN+U gives a shell that isn't half full too little orbital moment, in an f shell by several times, so its orbital and total
  moments here are unreliable
Magnetization: |M| = 4.0008 μB,  M = (+2.3132, -3.0184, -1.2427) μB
E sigma→0 (E₀):  -39961.312160 eV
--- Hubbard shell moments (per corrected site; Tr N in electrons; μ in μ_B) ---
  shell 0 (V): Tr N=3.2424  μ_S=(+1.2184, -1.5899, -0.6546)  μ_L=(-0.0289, +0.0222, +0.0143)  μ=(+1.1895, -1.5676, -0.6402)
  shell 1 (V): Tr N=3.2424  μ_S=(+1.2184, -1.5898, -0.6545)  μ_L=(-0.0289, +0.0222, +0.0143)  μ=(+1.1895, -1.5676, -0.6402)
  shell 2 (Mn): Tr N=5.2241  μ_S=(+2.7441, -3.5809, -1.4741)  μ_L=(+0.0015, -0.0020, -0.0009)  μ=(+2.7456, -3.5829, -1.4750)
  shell 3 (Mn): Tr N=5.2241  μ_S=(+2.7441, -3.5809, -1.4741)  μ_L=(+0.0015, -0.0020, -0.0009)  μ=(+2.7456, -3.5829, -1.4750)
  shell 4 (Fe): Tr N=5.8372  μ_S=(-2.3876, +3.1156, +1.2826)  μ_L=(-0.0157, +0.0217, +0.0086)  μ=(-2.4033, +3.1373, +1.2912)
  (the other shells' lines are left out)



Our DFT code, high-frequency dielectric tensor by linear response in HSE06, polymorph F2, and the hybrid's share of exact exchange
  3.733   -0.062   -0.005
 -0.062    3.158   -0.345
 -0.005   -0.345    3.556
3 / trace = 3 / 10.446 = 0.287
Our DFT code warned that the k-mesh looks too coarse for this response.

On the structure relaxed in r2SCAN+EpsX+D4, polymorph F2 (22 atoms, P-1, 23.315 Å³ an atom). The gaps are between the points of a coarse k-mesh, and so are upper limits
method and order                E (eV)        gap (eV)  net moment (μB)  moments (μB)
r2SCAN+EpsX+D4, lowest order    -39973.67978  3.984     4.0              Cl |m| 0.02 to 0.19 V +1.76,+1.76 Mn +4.49,+4.49 Fe -4.20,-4.20
r2SCAN+EpsX+D4, parallel spins  -39973.656    4.006     24.0             Cl |m| 0.02 to 0.19 V +1.75,+1.75 Mn +4.49,+4.49 Fe +4.21,+4.21
HSE06+D4, lowest order          -39893.26119  2.189     4.0              Cl |m| 0.02 to 0.20 V +1.74,+1.74 Mn +4.44,+4.44 Fe -4.10,-4.10

The lowest order's own cell after that relaxation, and its moments over 0.3 μB, polymorph F2
a =   6.1961  -0.0258   0.0117  (Å; length 6.196)
b =  -2.0267   6.8759   0.0201  (Å; length 7.168)
c =  -2.0739  -0.6253  12.0480  (Å; length 12.241)
element  fractional position   moment (μB)
V        0.2501 0.6951 0.8062  +1.76
V        0.7503 0.3053 0.1934  +1.76
Mn       0.2484 0.4269 0.0701  +4.49
Mn       0.7521 0.5736 0.9294  +4.49
Fe       0.7488 0.0586 0.4391  -4.20
Fe       0.2516 0.9418 0.5605  -4.20

Starting structure, polymorph F1 (state F1-1), as r²SCAN+rVV10 relaxed it
atoms  volume (Å³ an atom)
22     22.873

Our DFT code, linear response in r²SCAN+U, polymorph F1, in a first state, with U in = Fe 4.0 eV, Mn 4.0 eV, V 4.0 eV, cell repeated 1×1×1
Crystal: 22 atoms, lattice volume = 503.206 Å³
V (atom 16 and its equivalents): n₀ = 3.2916, χ₀ = -0.2850 eV⁻¹, χ = -0.1304 eV⁻¹, U = 4.162 eV
Mn (atom 18 and its equivalents): n₀ = 5.2045, χ₀ = -0.0469 eV⁻¹, χ = -0.0417 eV⁻¹, U = 2.689 eV
Fe (atom 20 and its equivalents): n₀ = 5.8398, χ₀ = -0.2602 eV⁻¹, χ = -0.1275 eV⁻¹, U = 3.997 eV

Our DFT code, linear response in r²SCAN+U, polymorph F1, in the lowest state of the search below, with U in = Fe 4.0 eV, Mn 2.69 eV, V 4.16 eV, cell repeated 1×1×1
Crystal: 22 atoms, lattice volume = 503.206 Å³
V (atom 16 and its equivalents): n₀ = 3.2851, χ₀ = -0.2829 eV⁻¹, χ = -0.1299 eV⁻¹, U = 4.161 eV
Mn (atom 18 and its equivalents): n₀ = 5.2295, χ₀ = -0.0554 eV⁻¹, χ = -0.0479 eV⁻¹, U = 2.858 eV
Fe (atom 20 and its equivalents): n₀ = 5.8396, χ₀ = -0.2602 eV⁻¹, χ = -0.1275 eV⁻¹, U = 3.998 eV

U by element, polymorph F1. The U used comes from the state before the last search, as the mean over that element's sites, and the last column is how far it moves when recalculated in that search's lowest state
element  U used (eV)  from             change (eV)
Fe       4.0          linear response  0.0
Mn       2.69         linear response  0.17
V        4.16         linear response  0.0

Occupation-matrix control in r²SCAN+U, polymorph F1, V with 2 electrons: 12 of 12 starts converged (the shell has 10 high-spin fillings), and the lowest 10 are listed
start               above lowest (eV an ion)  gap (eV)  moments (μB)
↑ xz yz, ↓ none     0.0000                    1.70      Cl |m| 0.00 to 0.15 V +1.79,+1.79 Mn +4.49,+4.49 Fe +4.07,+4.07
↑ xz x2-y2, ↓ none  0.0000                    1.70      Cl |m| 0.00 to 0.15 V +1.79,+1.79 Mn +4.49,+4.49 Fe +4.07,+4.07
↑ yz x2-y2, ↓ none  0.0001                    1.70      Cl |m| 0.00 to 0.15 V +1.79,+1.79 Mn +4.49,+4.49 Fe +4.07,+4.07
↑ x2-y2 xy, ↓ none  0.2190                    1.72      Cl |m| 0.02 to 0.15 V +1.77,+1.77 Mn +4.48,+4.48 Fe +4.06,+4.06
↑ xz xy, ↓ none     0.2531                    1.68      Cl |m| 0.00 to 0.15 V +1.78,+1.78 Mn +4.48,+4.48 Fe +4.06,+4.06
↑ yz xy, ↓ none     0.2531                    1.68      Cl |m| 0.00 to 0.15 V +1.78,+1.78 Mn +4.48,+4.48 Fe +4.06,+4.06
↑ z2 xy, ↓ none     1.5330                    1.21      Cl |m| 0.02 to 0.14 V +1.70,+1.70 Mn +4.48,+4.48 Fe +4.06,+4.06
↑ z2 xz, ↓ none     1.5422                    0.97      Cl |m| 0.01 to 0.15 V +1.70,+1.70 Mn +4.48,+4.48 Fe +4.06,+4.06
↑ z2 yz, ↓ none     1.5422                    0.97      Cl |m| 0.01 to 0.15 V +1.70,+1.70 Mn +4.48,+4.48 Fe +4.06,+4.06
↑ xz, ↓ xz          2.0414                    1.56      Cl |m| 0.02 to 0.15 V +0.01,+0.01 Mn +4.48,+4.48 Fe +4.06,+4.06

Occupation-matrix control in r²SCAN+U, polymorph F1, Mn with 5 electrons: 5 of 5 starts converged (the shell has 1 high-spin filling), and the lowest 5 are listed
start                        above lowest (eV an ion)  gap (eV)  moments (μB)
↑ z2 xz yz x2-y2 xy, ↓ none  0.0000                    1.70      Cl |m| 0.00 to 0.15 V +1.79,+1.79 Mn +4.49,+4.49 Fe +4.07,+4.07
↑ xz yz xy, ↓ xz yz          2.3743                    1.60      Cl |m| 0.03 to 0.12 V +1.79,+1.79 Mn +0.95,+0.95 Fe +4.06,+4.06
↑ xz yz x2-y2 xy, ↓ xz       2.3847                    0.81      Cl |m| 0.05 to 0.15 V +1.79,+1.79 Mn +2.82,+2.82 Fe +4.06,+4.06
↑ xz yz x2-y2 xy, ↓ yz       2.3847                    0.81      Cl |m| 0.05 to 0.15 V +1.79,+1.79 Mn +2.82,+2.82 Fe +4.06,+4.06
↑ xz yz xy, ↓ xz xy          3.4864                    1.43      Cl |m| 0.03 to 0.12 V +1.79,+1.79 Mn +0.97,+0.97 Fe +4.05,+4.05

Occupation-matrix control in r²SCAN+U, polymorph F1, Fe with 6 electrons: 9 of 9 starts converged (the shell has 5 high-spin fillings), and the lowest 9 are listed
start                         above lowest (eV an ion)  gap (eV)  moments (μB)
↑ z2 xz yz x2-y2 xy, ↓ yz     0.0000                    1.70      Cl |m| 0.00 to 0.15 V +1.79,+1.79 Mn +4.49,+4.49 Fe +4.07,+4.07
↑ z2 xz yz x2-y2 xy, ↓ x2-y2  0.0000                    1.70      Cl |m| 0.00 to 0.15 V +1.79,+1.79 Mn +4.49,+4.49 Fe +4.07,+4.07
↑ z2 xz yz x2-y2 xy, ↓ z2     0.0000                    1.70      Cl |m| 0.00 to 0.15 V +1.79,+1.79 Mn +4.49,+4.49 Fe +4.07,+4.07
↑ z2 xz yz x2-y2 xy, ↓ xy     0.7560                    0.00      V +1.79,+1.79 Mn +4.37,+4.37 Fe +3.39,+3.39
↑ z2 xz yz x2-y2 xy, ↓ xz     0.8065                    0.00      V +1.79,+1.79 Mn +4.39,+4.39 Fe +3.37,+3.37
↑ xz x2-y2 xy, ↓ xz x2-y2 xy  1.6427                    1.03      V +1.79,+1.79 Mn +4.48,+4.48 Fe -1.19,-1.19
↑ xz yz xy, ↓ xz yz xy        1.7431                    0.35      V +1.79,+1.79 Mn +4.48,+4.48 Fe -1.32,-1.32
↑ xz yz x2-y2 xy, ↓ xz xy     1.9691                    0.44      Cl |m| 0.02 to 0.10 V +1.79,+1.79 Mn +4.46,+4.46 Fe +1.49,+1.49
↑ xz yz x2-y2 xy, ↓ yz xy     1.9691                    0.45      Cl |m| 0.02 to 0.10 V +1.79,+1.79 Mn +4.46,+4.46 Fe +1.49,+1.49

U-ramping in r²SCAN+U, polymorph F1
share of U  E (eV)        gap (eV)
0           -39981.28876  0.306
0.1         -39980.42775  0.508
0.2         -39979.57907  0.692
0.4         -39977.91846  1.033
0.6         -39976.30641  1.355
0.8         -39974.74224  1.609
1           -39973.22504  1.697

The routes to the ground state at that U, polymorph F1. Each is named for its start, which the run is free to leave. The fillings tried have the nominal charge's count of electrons, or one within an electron of it. Where none of them beat the state that the search began with, an element's lowest filling is that state's
route                          E (eV)        gap (eV)  moments (μB)
lowest of all                  -39973.32551  1.831     Cl |m| 0.01 to 0.12 V +1.80,+1.80 Mn +4.47,+4.47 Fe -4.04,-4.04
each element's lowest filling  -39973.22504  1.697     Cl |m| 0.00 to 0.15 V +1.79,+1.79 Mn +4.49,+4.49 Fe +4.07,+4.07
Our code's search              -39973.32551  1.831     Cl |m| 0.01 to 0.12 V +1.80,+1.80 Mn +4.47,+4.47 Fe -4.04,-4.04
U-ramping                      -39973.22504  1.697     Cl |m| 0.00 to 0.15 V +1.79,+1.79 Mn +4.49,+4.49 Fe +4.07,+4.07

Unlike fillings after relaxation of the cell and atoms in r²SCAN+U+D4, polymorph F1. The spin orders are calculated on filling 1
state      atoms  volume (Å³ an atom)  space group  E (eV)        gap (eV)  moments (μB)
filling 1  22     23.811               P222_1       -39975.32096  1.746     Cl |m| 0.01 to 0.14 V +1.82,+1.82 Mn +4.50,+4.50 Fe +4.09,+4.09
filling 2  22     23.811               P222_1       -39974.93296  1.721     Cl |m| 0.01 to 0.14 V +1.81,+1.81 Mn +4.49,+4.49 Fe +4.08,+4.08

The same in HSE06+D4, polymorph F1
state      E (eV)        gap (eV)  moments (μB)
filling 1  -39893.06917  2.196     Cl |m| 0.01 to 0.16 V +1.76,+1.76 Mn +4.48,+4.48 Fe +4.09,+4.09
filling 2  -39893.01457  2.217     Cl |m| 0.01 to 0.16 V +1.77,+1.77 Mn +4.48,+4.48 Fe +4.09,+4.09

The primitive cell to which the supercells and wavevectors below refer, and its spins, polymorph F1
a =   7.1872  -0.0001   0.0001  (Å; length 7.187)
b =  -0.0001   7.2795   0.0001  (Å; length 7.279)
c =   0.0001   0.0001  10.0127  (Å; length 10.013)
element  fractional position   moment (μB)
V        0.5002 0.7498 0.2497  +1.82
V        0.5002 0.2506 0.7497  +1.82
Mn       0.7742 0.0002 0.4997  +4.50
Mn       0.2262 0.0002 0.9997  +4.50
Fe       0.2344 0.5002 0.9997  +4.09
Fe       0.7660 0.5002 0.4997  +4.09

Collinear spin orders in r²SCAN+U, polymorph F1: the lowest 14 of 28, each against parallel spins in its own supercell (rows of the matrix on the primitive cell)
supercell    spins         above parallel (meV a primitive cell)  gap (eV)
100/010/001  uuuudd        -85.471                                1.97
200/010/001  uuuudddddduu  -82.386                                2.01
100/010/001  uduudd        -66.623                                1.98
200/010/001  uuududuududu  -56.670                                1.99
110/020/001  uuuudddddduu  -56.582                                2.06
110/020/001  uuuddddduduu  -55.304                                1.96
200/010/001  uuudddddduuu  -54.018                                1.96
100/010/001  ududud        -53.590                                1.97
100/010/001  uuuddd        -52.294                                1.93
110/020/001  udduudduuddu  -48.250                                2.04
110/020/001  udduudduudud  -45.982                                1.91
100/010/001  uudduu        -45.843                                2.00
100/010/001  uuuuud        -43.900                                1.88
200/010/001  uudduudduudd  -43.764                                2.03

The order that is called the lowest from here on, polymorph F1
uuuudd in 100/010/001

Heisenberg fit, E = −Σ J s·s′ over pairs of unit spins within 7.0 Å, polymorph F1: 28 orders, rms energy 45.673 meV, rms miss of an order that is left out 5.624 meV
pair   distance (Å)  pairs a cell  J (meV)         error (meV)
Fe–Fe  6.03–6.03     2             not determined
Fe–Fe  6.30–6.30     2             not determined
Fe–Mn  3.64–3.64     4             -5.997          0.275
Fe–V   3.64–3.64     4             -3.797          0.291
Fe–V   6.12–6.12     4             -0.198          0.218
Fe–V   6.30–6.31     4             not determined
Mn–Mn  5.97–5.97     2             not determined
Mn–Mn  6.37–6.37     2             not determined
Mn–V   3.67–3.67     4             1.014           0.296
Mn–V   6.07–6.07     4             -0.175          0.226
Mn–V   6.32–6.32     4             not determined
V–V    6.19–6.19     4             -0.135          0.201

Our DFT code, HSE06, polymorph F1, the lowest order, run in supercell 200/010/001
Crystal: 44 atoms, lattice volume = 1047.702 Å³
Magnetization: 8.0000 μB (204.0000 up, 196.0000 down)
Absolute magnetization: 47.6349 μB (∫|ρ↑−ρ↓|, with the PAW one-centre terms)
E sigma→0 (E₀):  -79777.490691 eV

Our DFT code, HSE06, polymorph F1, a rival (uuuudddddduu in 200/010/001), run in supercell 200/010/001
Crystal: 44 atoms, lattice volume = 1047.702 Å³
Magnetization: 0.0000 μB (200.0000 up, 200.0000 down)
Absolute magnetization: 47.6333 μB (∫|ρ↑−ρ↓|, with the PAW one-centre terms)
E sigma→0 (E₀):  -79777.489247 eV


Classical Monte Carlo on the fitted couplings, without anisotropy, polymorph F1. Those that aren't determined keep the damped fit's own values. The order parameter m is the root of the spins' share in their strongest wavevector, and the other columns are the largest cell's. χ is from the net moment's mean square with nothing subtracted, so in a cell with a net moment it grows with the cell
T (K)  m, 384 spins  m, 864 spins  m, 3600 spins  C (k_B a spin)  χ (μB/T a spin)  net moment / saturation  wavevector
8.28   0.881         0.876         0.876          1.03            0.0432           0.005                    0.5 0 0
10.2   0.850         0.850         0.843          1.11            0.0369           0.006                    0.5 0 0
13.6   0.796         0.793         0.784          1.07            0.0378           0.007                    0.5 0 0
18     0.712         0.707         0.695          1.39            0.0327           0.007                    0.5 0 0
22.3   0.616         0.610         0.589          1.60            0.0362           0.008                    0.5 0 0
29.6   0.375         0.329         0.213          1.32            0.0389           0.010                    0.4 0 0
39.3   0.279         0.198         0.107          0.77            0.0309           0.010                    0.4 0 0
50     0.246         0.173         0.093          0.74            0.0263           0.011                    0.4 0 0
64.5   0.235         0.163         0.085          0.41            0.0234           0.012                    0.4 0 0.167

Peaks in that Monte Carlo, polymorph F1
spins  peak of m's variance (K)  maximum of smoothed C (K)  its height (k_B a spin)
384    26.71                     27.6                       1.55
864    27.33                     27.6                       1.76
3600   26.95                     23.9                       1.65
peak of m's variance for 8 sets of couplings drawn from the fit's errors, each cooled through half as many temperatures, 384 spins (K): 36.79, 21.01, 21.72, 32.79, 25.79, 24.5, 30.95, 8.11
their standard deviation (K): 8.84
m at the lowest temperature (1.63 K), from the smallest cell to the largest: 0.978, 0.977, 0.977
the largest cell's strongest wavevector at the 44 temperatures below the peak: 0.5 0 0 at 44
its highest m there: 0.977

The lowest order after its own relaxation in r²SCAN+U+D4, polymorph F1
state         atoms  volume (Å³ an atom)  space group  E (eV)        gap (eV)  moments (μB)
lowest order  22     23.746               P222_1       -39975.41273  1.827     Cl |m| 0.02 to 0.12 V +1.83,+1.83 Mn +4.47,+4.47 Fe -4.06,-4.06


Our DFT code, the lowest of the runs with spin–orbit coupling, polymorph F1. Fully relativistic potentials give this energy a zero of its own.
  R²SCAN+U gives a shell that isn't half full too little orbital moment, in an f shell by several times, so its orbital and total
  moments here are unreliable
Magnetization: |M| = 4.0007 μB,  M = (+4.0007, +0.0000, -0.0000) μB
E sigma→0 (E₀):  -39961.291578 eV
--- Hubbard shell moments (per corrected site; Tr N in electrons; μ in μ_B) ---
  shell 0 (V): Tr N=3.2547  μ_S=(+2.1192, +0.0000, +0.0000)  μ_L=(-0.0372, +0.0000, -0.0031)  μ=(+2.0820, +0.0000, -0.0031)
  shell 1 (V): Tr N=3.2547  μ_S=(+2.1192, -0.0000, -0.0000)  μ_L=(-0.0372, -0.0000, +0.0031)  μ=(+2.0820, -0.0000, +0.0031)
  shell 2 (Mn): Tr N=5.2181  μ_S=(+4.7407, +0.0000, -0.0000)  μ_L=(+0.0027, +0.0000, -0.0000)  μ=(+4.7434, +0.0000, -0.0000)
  shell 3 (Mn): Tr N=5.2181  μ_S=(+4.7407, -0.0000, +0.0000)  μ_L=(+0.0027, +0.0000, -0.0000)  μ=(+4.7434, +0.0000, -0.0000)
  shell 4 (Fe): Tr N=5.8439  μ_S=(-4.1222, +0.0000, +0.0000)  μ_L=(-0.0301, +0.0000, -0.0000)  μ=(-4.1523, +0.0000, -0.0000)
  (the other shells' lines are left out)



Our DFT code, high-frequency dielectric tensor by linear response in HSE06, polymorph F1, and the hybrid's share of exact exchange
  3.320    0.000   -0.000
  0.000    3.882    0.000
 -0.000    0.000    3.477
3 / trace = 3 / 10.680 = 0.281
Our DFT code warned that the k-mesh looks too coarse for this response.

On the structure relaxed in r2SCAN+EpsX+D4, polymorph F1 (22 atoms, P222_1, 23.151 Å³ an atom). The gaps are between the points of a coarse k-mesh, and so are upper limits
method and order                E (eV)        gap (eV)  net moment (μB)  moments (μB)
r2SCAN+EpsX+D4, lowest order    -39973.85573  3.87      4.0              Cl |m| 0.00 to 0.11 V +1.76,+1.76 Mn +4.50,+4.50 Fe -4.15,-4.15
r2SCAN+EpsX+D4, parallel spins  -39973.76788  3.877     24.0             Cl |m| 0.01 to 0.15 V +1.75,+1.75 Mn +4.51,+4.51 Fe +4.17,+4.17
HSE06+D4, lowest order          -39893.3244   2.186     4.0              Cl |m| 0.00 to 0.11 V +1.73,+1.73 Mn +4.45,+4.45 Fe -4.04,-4.04

The lowest order's own cell after that relaxation, and its moments over 0.3 μB, polymorph F1
a =   7.1391   0.0000   0.0000  (Å; length 7.139)
b =   0.0000   7.2271  -0.0000  (Å; length 7.227)
c =   0.0000  -0.0000   9.8714  (Å; length 9.871)
element  fractional position   moment (μB)
V        0.5002 0.7493 0.2497  +1.76
V        0.5002 0.2511 0.7497  +1.76
Mn       0.7722 0.0002 0.4997  +4.50
Mn       0.2282 0.0002 0.9997  +4.50
Fe       0.2317 0.5002 0.9997  -4.15
Fe       0.7687 0.5002 0.4997  -4.15

Starting structure, polymorph S30, as r²SCAN+rVV10 relaxed it
atoms  volume (Å³ an atom)
44     22.918

Our DFT code, linear response in r²SCAN+U, polymorph S30, in a first state, with U in = Fe 4.0 eV, Mn 4.0 eV, V 4.0 eV, cell repeated 2×1×1
Crystal: 88 atoms, lattice volume = 2016.756 Å³
V (atom 32 and its equivalents): n₀ = 3.2811, χ₀ = -0.2880 eV⁻¹, χ = -0.1311 eV⁻¹, U = 4.158 eV
V (atom 33 and its equivalents): n₀ = 3.2719, χ₀ = -0.2878 eV⁻¹, χ = -0.1315 eV⁻¹, U = 4.132 eV
V (atom 34 and its equivalents): n₀ = 3.2812, χ₀ = -0.2881 eV⁻¹, χ = -0.1311 eV⁻¹, U = 4.159 eV
V (atom 35 and its equivalents): n₀ = 3.2700, χ₀ = -0.2876 eV⁻¹, χ = -0.1314 eV⁻¹, U = 4.131 eV
Mn (atom 36 and its equivalents): n₀ = 5.2143, χ₀ = -0.0486 eV⁻¹, χ = -0.0429 eV⁻¹, U = 2.728 eV
Mn (atom 37 and its equivalents): n₀ = 5.2156, χ₀ = -0.0494 eV⁻¹, χ = -0.0433 eV⁻¹, U = 2.815 eV
Mn (atom 38 and its equivalents): n₀ = 5.2152, χ₀ = -0.0488 eV⁻¹, χ = -0.0431 eV⁻¹, U = 2.731 eV
Mn (atom 39 and its equivalents): n₀ = 5.2147, χ₀ = -0.0492 eV⁻¹, χ = -0.0432 eV⁻¹, U = 2.806 eV
Fe (atom 40 and its equivalents): n₀ = 5.8395, χ₀ = -0.2479 eV⁻¹, χ = -0.1249 eV⁻¹, U = 3.970 eV
Fe (atom 41 and its equivalents): n₀ = 5.8381, χ₀ = -0.2503 eV⁻¹, χ = -0.1254 eV⁻¹, U = 3.982 eV
Fe (atom 42 and its equivalents): n₀ = 5.8392, χ₀ = -0.2480 eV⁻¹, χ = -0.1250 eV⁻¹, U = 3.969 eV
Fe (atom 43 and its equivalents): n₀ = 5.8391, χ₀ = -0.2495 eV⁻¹, χ = -0.1252 eV⁻¹, U = 3.980 eV

Our DFT code, linear response in r²SCAN+U, polymorph S30, in the lowest state of the search below, with U in = Fe 3.98 eV, Mn 2.77 eV, V 4.14 eV, cell repeated 2×1×1
Crystal: 88 atoms, lattice volume = 2016.756 Å³
V (atom 32 and its equivalents): n₀ = 3.2757, χ₀ = -0.2867 eV⁻¹, χ = -0.1308 eV⁻¹, U = 4.157 eV
V (atom 33 and its equivalents): n₀ = 3.2663, χ₀ = -0.2859 eV⁻¹, χ = -0.1311 eV⁻¹, U = 4.130 eV
V (atom 34 and its equivalents): n₀ = 3.2757, χ₀ = -0.2868 eV⁻¹, χ = -0.1308 eV⁻¹, U = 4.158 eV
V (atom 35 and its equivalents): n₀ = 3.2644, χ₀ = -0.2857 eV⁻¹, χ = -0.1311 eV⁻¹, U = 4.129 eV
Mn (atom 36 and its equivalents): n₀ = 5.2383, χ₀ = -0.0566 eV⁻¹, χ = -0.0487 eV⁻¹, U = 2.881 eV
Mn (atom 37 and its equivalents): n₀ = 5.2395, χ₀ = -0.0576 eV⁻¹, χ = -0.0492 eV⁻¹, U = 2.982 eV
Mn (atom 38 and its equivalents): n₀ = 5.2393, χ₀ = -0.0569 eV⁻¹, χ = -0.0488 eV⁻¹, U = 2.886 eV
Mn (atom 39 and its equivalents): n₀ = 5.2385, χ₀ = -0.0574 eV⁻¹, χ = -0.0490 eV⁻¹, U = 2.971 eV
Fe (atom 40 and its equivalents): n₀ = 5.8400, χ₀ = -0.2482 eV⁻¹, χ = -0.1250 eV⁻¹, U = 3.970 eV
Fe (atom 41 and its equivalents): n₀ = 5.8387, χ₀ = -0.2506 eV⁻¹, χ = -0.1254 eV⁻¹, U = 3.983 eV
Fe (atom 42 and its equivalents): n₀ = 5.8397, χ₀ = -0.2482 eV⁻¹, χ = -0.1250 eV⁻¹, U = 3.969 eV
Fe (atom 43 and its equivalents): n₀ = 5.8397, χ₀ = -0.2498 eV⁻¹, χ = -0.1252 eV⁻¹, U = 3.982 eV

U by element, polymorph S30. The U used comes from the state before the last search, as the mean over that element's sites, and the last column is how far it moves when recalculated in that search's lowest state
element  U used (eV)  from             change (eV)
Fe       3.98         linear response  0.0
Mn       2.77         linear response  0.16
V        4.14         linear response  0.0

Occupation-matrix control in r²SCAN+U, polymorph S30, V with 2 electrons: 12 of 12 starts converged (the shell has 10 high-spin fillings), and the lowest 10 are listed
start               above lowest (eV an ion)  gap (eV)  moments (μB)
↑ z2 yz, ↓ none     0.0000                    1.92      Cl |m| 0.00 to 0.20 V |m| 1.79 to 1.80 Mn |m| 4.45 to 4.45 Fe |m| 4.08 to 4.09
↑ x2-y2 xy, ↓ none  0.0000                    1.92      Cl |m| 0.00 to 0.20 V |m| 1.79 to 1.80 Mn |m| 4.45 to 4.45 Fe |m| 4.08 to 4.09
↑ z2 x2-y2, ↓ none  0.0000                    1.92      Cl |m| 0.00 to 0.20 V |m| 1.79 to 1.80 Mn |m| 4.45 to 4.45 Fe |m| 4.08 to 4.09
↑ xz yz, ↓ none     0.0001                    1.92      Cl |m| 0.00 to 0.20 V |m| 1.79 to 1.80 Mn |m| 4.45 to 4.45 Fe |m| 4.08 to 4.09
↑ xz xy, ↓ none     0.0765                    1.96      Cl |m| 0.00 to 0.20 V |m| 1.78 to 1.79 Mn |m| 4.45 to 4.45 Fe |m| 4.08 to 4.09
↑ yz xy, ↓ none     0.1753                    1.59      Cl |m| 0.01 to 0.20 V |m| 1.78 to 1.78 Mn |m| 4.45 to 4.45 Fe |m| 4.08 to 4.09
↑ yz, ↓ yz          0.6431                    1.92      Cl |m| 0.00 to 0.20 V |m| 0.00 to 0.01 Mn |m| 4.45 to 4.45 Fe |m| 4.08 to 4.09
↑ xz, ↓ xz          0.6431                    1.92      Cl |m| 0.00 to 0.20 V |m| 0.00 to 0.01 Mn |m| 4.45 to 4.45 Fe |m| 4.08 to 4.09
↑ z2 xy, ↓ none     1.3936                    1.25      Cl |m| 0.02 to 0.21 V |m| 1.69 to 1.71 Mn |m| 4.45 to 4.45 Fe |m| 4.08 to 4.09
↑ yz x2-y2, ↓ none  1.4282                    1.24      Cl |m| 0.00 to 0.20 V |m| 1.69 to 1.73 Mn |m| 4.45 to 4.45 Fe |m| 4.08 to 4.09
